# Carrier masses: YScAl16Hg2O28, polymorph F3

The nominal charges in YScAl16Hg2O28 are Y +3, Sc +3, Al +3, Hg +1 and O -2.

Band edges (VASP, r²SCAN without spin–orbit coupling; interpolated by BoltzTraP2)
| State | Share that it stands for at 300 K | k-points | Valence top (eV) | Conduction bottom (eV) | Gap (eV) | Fit's miss at held-out points (meV) |
| --- | --- | --- | --- | --- | --- | --- |
| F3-1 | 1.00 | 201 | 5.851 | 8.694 | 2.844 | 0.1 |

Effective masses at 300 K and a net doping of 10¹⁷ per cm³, in mₑ (BoltzTraP2; the conductivity mass is the harmonic mean of three perpendicular axes; k and [u v w], a lattice direction within 8°, refer to the cell that was run, which may be oblique and unlike the conventional one, and directions in round brackets are Cartesian in its frame; ± is the largest change with a tenth of the k-points left out)
| State | Carriers | Edge's character in the run that relaxed the cell | Edge at k | Valleys there, with spin | Band's width (eV) | Conductivity mass | Lightest | Heaviest | Density-of-states mass |
| --- | --- | --- | --- | --- | --- | --- | --- | --- | --- |
| F3-1 | holes | O p 46%, Hg s 40% | (0.5, 0, 0.5) | 2 | 0.34 | 4.61 ± 0.01 | 1.8 along [1 0 0] | over 30 along (0.01, 0.99, −0.15) | 6.2 |
| F3-1 | electrons | O p 35%, Hg s 28% | (0, 0.5, 0) | 2 | 0.35 | 2.70 ± 0.01 | 1.2 along (0.00, 1.00, 0.00) | over 30 along (0.00, 0.00, 1.00) | 3.9 |

The undoped crystal, with the gap for atoms at rest widened by 1.93 eV, as the dielectric-dependent hybrid of r²SCAN widens it
| State | T (K) | Gap (eV) | N_c (per cm³) | N_v (per cm³) | Carriers of each kind (per cm³) |
| --- | --- | --- | --- | --- | --- |
| F3-1 | 300 | 4.77 | 1.9×10²⁰ | 3.9×10²⁰ | 2.3×10⁻²⁰ |
| F3-1 | 600 | 4.77 | 4.8×10²⁰ | 8.4×10²⁰ | 5.8 |
| F3-1 | 900 | 4.77 | 7.9×10²⁰ | 1.2×10²¹ | 4.3×10⁷ |

No mobility from the Boltzmann equation
For holes: The holes' conductivity mass is over 3 electron masses, so they would go only about an atomic spacing between collisions, and band transport doesn't describe them.
For electrons: It would need the static permittivity and the elastic constants of this cell from DFT.

Wall time and hardware
VASP, r²SCAN, the density and the bands at 201 k-points, with their fit; 48 atoms; 6357 s on 16 CPUs (Intel Xeon @ 2.80GHz)
BoltzTraP2, four fits of the bands with their transport sums; 48 atoms; 11 s on 4 CPUs (AMD EPYC)
BoltzTraP2, one fit with the sums for the Hall factor; 48 atoms; 3 s on 16 CPUs (AMD EPYC)
